# More states and competing phases in DFT: BaSr2Br3Cl3

DFT here is VASP in r²SCAN+rVV10.

BaBr2, as DFT relaxed it:
Pnma; a 8.249, b 4.933, c 9.920, α 90.0, β 90.0, γ 90.0
Ba 4c 0.249 0.250 0.880
Br 4c 0.029 0.250 0.171
Br 4c 0.356 0.750 0.069
Ba has 9 Br at 3.21–3.71 Å.

The relaxation of BaBr2 on the coarser k-mesh, printed by the script:
step   energy/eV  volume/Å³  force/(eV/Å)  pressure/GPa  cycles
   1  -244.61915    413.787        0.0305        -0.638       8
   2  -244.64027    405.565        0.0295        -0.094       8
   3  -244.64239    403.728        0.0052         0.022      10

VASP's OSZICAR for BaBr2, on the final 5×3×3 k-mesh:
       N       E                     dE             d eps       ncg     rms          rms(c)
DAV:   1    -0.244654944600E+03   -0.24465E+03   -0.28623E+00  1688   0.832E+00    0.126E+00
DAV:   2    -0.244657744754E+03   -0.28002E-02   -0.21378E-01  2696   0.274E+00    0.913E-01
DAV:   3    -0.244645583148E+03    0.12162E-01   -0.11990E-01  2272   0.111E+00    0.331E-01
DAV:   4    -0.244643234206E+03    0.23489E-02   -0.23485E-02  2180   0.702E-01    0.149E-01
DAV:   5    -0.244643543210E+03   -0.30900E-03   -0.11373E-03  2280   0.148E-01    0.824E-02
DAV:   6    -0.244643443774E+03    0.99435E-04   -0.60973E-04  2248   0.785E-02    0.148E-02
DAV:   7    -0.244643463681E+03   -0.19906E-04   -0.88374E-05  2224   0.384E-02    0.994E-03
DAV:   8    -0.244643463633E+03    0.47630E-07   -0.38572E-06  1480   0.951E-03
   1 F= -.24464346E+03 E0= -.24464346E+03  d E =-.318140E-11

Sr, as DFT relaxed it:
Fm-3m; a 6.056, b 6.056, c 6.056, α 90.0, β 90.0, γ 90.0
Sr 4a 0.000 0.000 0.000
Sr has 12 neighbours at 4.28 Å.

The relaxation of Sr on the coarser k-mesh, printed by the script:
step  energy/eV  volume/Å³  force/(eV/Å)  pressure/GPa  cycles
   1  -19.51984     55.835             0        -0.067       8
   2  -19.51964     54.726             0         0.187      13
   3  -19.51996     55.526             0         0.003      11

VASP's OSZICAR for Sr, on the final 10×10×10 k-mesh:
       N       E                     dE             d eps       ncg     rms          rms(c)
DAV:   1    -0.195517616908E+02   -0.19552E+02   -0.42017E-01  3008   0.200E+00    0.199E+01
DAV:   2    -0.195495882908E+02    0.21734E-02   -0.92742E-03  4304   0.381E-01    0.109E+01
DAV:   3    -0.195501326058E+02   -0.54431E-03   -0.15629E-02  3024   0.406E-01    0.152E+00
DAV:   4    -0.195501360165E+02   -0.34107E-05   -0.87573E-03  3072   0.308E-01    0.368E+00
DAV:   5    -0.195497745597E+02    0.36146E-03   -0.19802E-03  3008   0.146E-01    0.318E-02
DAV:   6    -0.195497784115E+02   -0.38518E-05   -0.10422E-05  4400   0.118E-02    0.154E-01
DAV:   7    -0.195497792741E+02   -0.86263E-06   -0.54595E-06  3072   0.816E-03    0.130E-02
DAV:   8    -0.195497792296E+02    0.44579E-07   -0.28457E-08  3392   0.665E-04
   1 F= -.19549779E+02 E0= -.19545484E+02  d E =-.858994E-02

Ba2SrBr6, as DFT relaxed it:
P-62m; a 8.443, b 8.443, c 4.657, α 90.0, β 90.0, γ 120.0
Ba 2d 0.667 0.333 0.500
Sr 1a 0.000 0.000 0.000
Br 3f 0.593 0.593 0.000
Br 3g 0.249 0.249 0.500
Ba has 9 Br at 3.23–3.46 Å; Sr has 9 Br at 3.14–3.44 Å.

The relaxation of Ba2SrBr6 on the coarser k-mesh, printed by the script:
step   energy/eV  volume/Å³  force/(eV/Å)  pressure/GPa  cycles
   1  -175.31248    293.208        0.0362        -0.663       8
   2   -175.3244    287.382        0.0366         0.007      10
   3  -175.32551    287.468        0.0031        -0.002      17

VASP's OSZICAR for Ba2SrBr6, on the final 5×3×3 k-mesh:
       N       E                     dE             d eps       ncg     rms          rms(c)
DAV:   1    -0.175325359817E+03   -0.17533E+03   -0.19457E+00   984   0.828E+00    0.955E+00
DAV:   2    -0.175330160322E+03   -0.48005E-02   -0.12382E-01  1552   0.228E+00    0.575E+00
DAV:   3    -0.175326680020E+03    0.34803E-02   -0.52778E-02  1304   0.935E-01    0.163E+00
DAV:   4    -0.175325556688E+03    0.11233E-02   -0.10545E-02  1384   0.573E-01    0.500E-01
DAV:   5    -0.175325834924E+03   -0.27824E-03   -0.58039E-04  1244   0.140E-01    0.707E-01
DAV:   6    -0.175325632493E+03    0.20243E-03   -0.69759E-04  1296   0.113E-01    0.480E-02
DAV:   7    -0.175325643314E+03   -0.10821E-04   -0.10973E-04  1360   0.511E-02    0.230E-02
DAV:   8    -0.175325642858E+03    0.45596E-06   -0.63901E-06  1000   0.127E-02
   1 F= -.17532564E+03 E0= -.17532564E+03  d E =-.518305E-28

Ba3Br4Cl2, as DFT relaxed it:
P1; a 8.174, b 10.782, c 13.680, α 71.7, β 89.9, γ 89.8
Ba 0.764 0.993 0.622
Ba 0.753 0.659 0.954
Ba 0.764 0.327 0.288
Ba 0.254 0.168 0.709
Ba 0.253 0.842 0.047
Ba 0.255 0.501 0.376
Ba 0.240 0.670 0.704
Ba 0.240 0.330 0.046
Ba 0.239 0.003 0.377
Ba 0.740 0.503 0.627
Ba 0.740 0.171 0.959
Ba 0.739 0.836 0.294
Br 0.532 0.802 0.525
Br 0.530 0.467 0.858
Br 0.531 0.133 0.193
Br 0.030 0.700 0.475
Br 0.030 0.367 0.808
Br 0.028 0.036 0.143
Br 0.471 0.864 0.802
Br 0.471 0.525 0.142
Br 0.470 0.195 0.472
Br 0.972 0.972 0.860
Br 0.972 0.636 0.195
Br 0.973 0.301 0.525
Br 0.644 0.871 0.061
Br 0.645 0.537 0.395
Br 0.645 0.205 0.726
Br 0.146 0.630 0.939
Cl 0.144 0.294 0.272
Cl 0.144 0.961 0.605
Cl 0.356 0.130 0.939
Cl 0.354 0.796 0.275
Cl 0.355 0.461 0.605
Cl 0.858 0.372 0.061
Cl 0.860 0.039 0.395
Cl 0.859 0.706 0.727
Ba has 9 Br/Cl at 3.08–3.73 Å.

The relaxation of Ba3Br4Cl2 on the coarser k-mesh, printed by the script:
step   energy/eV  volume/Å³  force/(eV/Å)  pressure/GPa  cycles
   1  -681.42845   1170.749        0.0396        -0.693      10
   2  -681.48629   1147.487        0.0384        -0.054      10
   3  -681.49231   1144.889        0.0071         0.034      12

VASP's OSZICAR for Ba3Br4Cl2, on the final 3×3×2 k-mesh:
       N       E                     dE             d eps       ncg     rms          rms(c)
DAV:   1    -0.681540709657E+03   -0.68154E+03   -0.87405E+00  3990   0.868E+00    0.279E+00
DAV:   2    -0.681565699325E+03   -0.24990E-01   -0.59338E-01  6630   0.306E+00    0.188E+00
DAV:   3    -0.681529095905E+03    0.36603E-01   -0.21931E-01  5610   0.915E-01    0.457E-01
DAV:   4    -0.681531565673E+03   -0.24698E-02   -0.32093E-02  5415   0.456E-01    0.304E-01
DAV:   5    -0.681530482330E+03    0.10833E-02   -0.52057E-03  6015   0.176E-01    0.102E-01
DAV:   6    -0.681530649937E+03   -0.16761E-03   -0.60196E-04  5175   0.575E-02    0.405E-02
DAV:   7    -0.681530709300E+03   -0.59363E-04   -0.23956E-04  5955   0.350E-02    0.395E-02
DAV:   8    -0.681530678465E+03    0.30835E-04   -0.93283E-05  5085   0.219E-02    0.104E-02
DAV:   9    -0.681530676157E+03    0.23079E-05   -0.19380E-05  3210   0.119E-02
   1 F= -.68153068E+03 E0= -.68153068E+03  d E =-.571125E-13

Sr5Br8Cl2, as DFT relaxed it:
P4/n (origin choice 1); a 11.458, b 11.458, c 6.933, α 90.0, β 90.0, γ 90.0
Sr 2c 0.500 0.000 0.133
Sr 8g 0.847 0.855 0.750
Br 8g 0.710 0.089 0.886
Br 8g 0.213 0.410 0.629
Cl 2b 0.000 0.000 0.500
Cl 2a 0.000 0.000 0.000
Sr has 8 Br/Cl at 2.97–3.34 Å.

The relaxation of Sr5Br8Cl2 on the coarser k-mesh, printed by the script:
step   energy/eV  volume/Å³  force/(eV/Å)  pressure/GPa  cycles
   1   -503.5567    931.955        0.0327        -0.598       8
   2  -503.60143    913.431        0.0326        -0.018      12
   3  -503.60655    910.227        0.0034        -0.007      23

VASP's OSZICAR for Sr5Br8Cl2, on the final 4×2×2 k-mesh:
       N       E                     dE             d eps       ncg     rms          rms(c)
DAV:   1    -0.503702940812E+03   -0.50370E+03   -0.63493E+00  3225   0.767E+00    0.270E+01
DAV:   2    -0.503668338370E+03    0.34602E-01   -0.18673E-01  3750   0.121E+00    0.133E+01
DAV:   3    -0.503657246341E+03    0.11092E-01   -0.12390E-01  3615   0.779E-01    0.105E+00
DAV:   4    -0.503657383439E+03   -0.13710E-03   -0.11922E-02  3675   0.272E-01    0.949E-01
DAV:   5    -0.503657510481E+03   -0.12704E-03   -0.47170E-04  4140   0.618E-02    0.497E-02
DAV:   6    -0.503657496178E+03    0.14303E-04   -0.11343E-04  3630   0.248E-02    0.633E-02
DAV:   7    -0.503657501044E+03   -0.48664E-05   -0.17839E-05  2925   0.103E-02
   1 F= -.50365750E+03 E0= -.50365750E+03  d E =-.804355E-28

SrBr2, as DFT relaxed it:
P4/n (origin choice 1); a 11.585, b 11.585, c 7.088, α 90.0, β 90.0, γ 90.0
Sr 8g 0.338 0.352 0.251
Sr 2c 0.500 0.000 0.359
Br 2a 0.500 0.500 0.000
Br 8g 0.290 0.095 0.127
Br 8g 0.792 0.411 0.395
Br 2b 0.500 0.500 0.500
Sr has 8 Br at 3.09–3.51 Å.

The relaxation of SrBr2 on the coarser k-mesh, printed by the script:
step   energy/eV  volume/Å³  force/(eV/Å)  pressure/GPa  cycles
   1  -529.52841    974.663        0.0274        -0.583       8
   2  -529.57111    955.294        0.0306        -0.092      12
   3  -529.57533    951.198        0.0092          0.04      15

VASP's OSZICAR for SrBr2, on the final 4×2×2 k-mesh:
       N       E                     dE             d eps       ncg     rms          rms(c)
DAV:   1    -0.529702660613E+03   -0.52970E+03   -0.66776E+00  3240   0.760E+00    0.279E+01
DAV:   2    -0.529651277439E+03    0.51383E-01   -0.21467E-01  3765   0.125E+00    0.136E+01
DAV:   3    -0.529636555479E+03    0.14722E-01   -0.15181E-01  3600   0.815E-01    0.108E+00
DAV:   4    -0.529636687435E+03   -0.13196E-03   -0.14320E-02  3645   0.293E-01    0.986E-01
DAV:   5    -0.529636819071E+03   -0.13164E-03   -0.48247E-04  3780   0.621E-02    0.132E-01
DAV:   6    -0.529636792650E+03    0.26421E-04   -0.14796E-04  3660   0.278E-02    0.475E-02
DAV:   7    -0.529636798537E+03   -0.58875E-05   -0.26389E-05  3105   0.112E-02
   1 F= -.52963680E+03 E0= -.52963680E+03  d E =-.473147E-25

Ba4SrBr10, as DFT relaxed it:
I4/m; a 12.027, b 12.027, c 7.612, α 90.0, β 90.0, γ 90.0
Ba 8h 0.799 0.600 0.000
Sr 2a 0.000 0.000 0.000
Br 4d 0.000 0.500 0.250
Br 16i 0.304 0.598 0.744
Ba has 8 Br at 3.30–3.32 Å; Sr has 8 Br at 3.22 Å.

The relaxation of Ba4SrBr10 on the coarser k-mesh, printed by the script:
step   energy/eV  volume/Å³  force/(eV/Å)  pressure/GPa  cycles
   1  -297.21722    560.792        0.0265        -0.521       8
   2  -297.23416    549.651        0.0269         0.052      10
   3  -297.23527    550.498        0.0027          0.01      13

VASP's OSZICAR for Ba4SrBr10, on the final 4×3×3 k-mesh:
       N       E                     dE             d eps       ncg     rms          rms(c)
DAV:   1    -0.297238640311E+03   -0.29724E+03   -0.35598E+00  3032   0.940E+00    0.105E+01
DAV:   2    -0.297245311534E+03   -0.66712E-02   -0.20414E-01  4304   0.264E+00    0.614E+00
DAV:   3    -0.297237240447E+03    0.80711E-02   -0.98241E-02  3848   0.968E-01    0.156E+00
DAV:   4    -0.297235999590E+03    0.12409E-02   -0.15978E-02  3704   0.568E-01    0.634E-01
DAV:   5    -0.297236498409E+03   -0.49882E-03   -0.10089E-03  3816   0.163E-01    0.663E-01
DAV:   6    -0.297236278685E+03    0.21972E-03   -0.75711E-04  3768   0.948E-02    0.426E-02
DAV:   7    -0.297236297215E+03   -0.18529E-04   -0.15265E-04  3800   0.422E-02    0.272E-02
DAV:   8    -0.297236294971E+03    0.22436E-05   -0.94550E-06  2816   0.153E-02
   1 F= -.29723629E+03 E0= -.29723629E+03  d E =-.401972E-22

Ba3SrBr8, as DFT relaxed it:
I4/mmm; a 7.594, b 7.594, c 15.181, α 90.0, β 90.0, γ 90.0
Ba 4d 0.000 0.500 0.750
Ba 2b 0.500 0.500 0.000
Sr 2a 0.000 0.000 0.000
Br 16m 0.245 0.755 0.877
Ba has 8 Br at 3.31 Å; Sr has 8 Br at 3.22 Å.

The relaxation of Ba3SrBr8 on the coarser k-mesh, printed by the script:
step   energy/eV  volume/Å³  force/(eV/Å)  pressure/GPa  cycles
   1  -236.12835    445.229        0.0287        -0.474       8
   2   -236.1392    436.384        0.0296           0.1      10
   3  -236.14047    437.767        0.0017             0      12

VASP's OSZICAR for Ba3SrBr8, on the final 4×4×3 k-mesh:
       N       E                     dE             d eps       ncg     rms          rms(c)
DAV:   1    -0.236146050010E+03   -0.23615E+03   -0.27652E+00  2524   0.911E+00    0.104E+01
DAV:   2    -0.236149237617E+03   -0.31876E-02   -0.14915E-01  3500   0.248E+00    0.609E+00
DAV:   3    -0.236142539174E+03    0.66984E-02   -0.78873E-02  3128   0.971E-01    0.161E+00
DAV:   4    -0.236141452653E+03    0.10865E-02   -0.12792E-02  3048   0.537E-01    0.498E-01
DAV:   5    -0.236141891443E+03   -0.43879E-03   -0.74172E-04  3180   0.150E-01    0.709E-01
DAV:   6    -0.236141631743E+03    0.25970E-03   -0.10304E-03  3086   0.118E-01    0.509E-02
DAV:   7    -0.236141651614E+03   -0.19871E-04   -0.15626E-04  3042   0.506E-02    0.325E-02
DAV:   8    -0.236141649854E+03    0.17600E-05   -0.34301E-06  2036   0.152E-02
   1 F= -.23614165E+03 E0= -.23614165E+03  d E =-.975858E-20

BaSrBr4, as DFT relaxed it:
R-3m; a 5.321, b 5.321, c 25.959, α 90.0, β 90.0, γ 120.0
Ba 3a 0.000 0.000 0.000
Sr 3b 0.333 0.667 0.167
Br 6c 0.333 0.667 0.045
Br 6c 0.000 0.000 0.128
Ba has 8 Br at 3.29–3.33 Å; Sr has 8 Br at 3.16–3.23 Å.

The relaxation of BaSrBr4 on the coarser k-mesh, printed by the script:
step   energy/eV  volume/Å³  force/(eV/Å)  pressure/GPa  cycles
   1  -113.96599    215.799        0.0207        -0.495       9
   2  -113.97149    211.512        0.0223         0.104      11
   3  -113.97184     212.18        0.0013         0.008      25

VASP's OSZICAR for BaSrBr4, on the final 5×5×3 k-mesh:
       N       E                     dE             d eps       ncg     rms          rms(c)
DAV:   1    -0.113978473371E+03   -0.11398E+03   -0.11819E+00  2272   0.695E+00    0.980E+00
DAV:   2    -0.113976427298E+03    0.20461E-02   -0.71453E-02  3160   0.208E+00    0.584E+00
DAV:   3    -0.113972934382E+03    0.34929E-02   -0.38912E-02  2608   0.937E-01    0.172E+00
DAV:   4    -0.113971995004E+03    0.93938E-03   -0.79692E-03  2728   0.549E-01    0.507E-01
DAV:   5    -0.113972195725E+03   -0.20072E-03   -0.44145E-04  2672   0.134E-01    0.713E-01
DAV:   6    -0.113972039422E+03    0.15630E-03   -0.54713E-04  2680   0.116E-01    0.683E-02
DAV:   7    -0.113972045411E+03   -0.59891E-05   -0.69786E-05  2656   0.435E-02    0.284E-02
DAV:   8    -0.113972045495E+03   -0.84122E-07   -0.52217E-06  2560   0.121E-02
   1 F= -.11397205E+03 E0= -.11397205E+03  d E =-.483829E-27

BaSr19, as DFT relaxed it:
P4/mmm; a 6.100, b 6.100, c 30.098, α 90.0, β 90.0, γ 90.0
Ba 1a 0.000 0.000 0.000
Sr 1c 0.500 0.500 0.000
Sr 2h 0.500 0.500 0.203
Sr 2h 0.500 0.500 0.401
Sr 4i 0.500 0.000 0.103
Sr 4i 0.500 0.000 0.301
Sr 2e 0.500 0.000 0.500
Sr 2g 0.000 0.000 0.202
Sr 2g 0.000 0.000 0.401
Ba has 12 neighbours at 4.31–4.35 Å; Sr has 12 neighbours at 4.26–4.35 Å.

The relaxation of BaSr19 on the coarser k-mesh, printed by the script:
step   energy/eV  volume/Å³  force/(eV/Å)  pressure/GPa  cycles
   1   -398.7041   1139.322          0.02        -0.171      36
   2  -398.71552   1116.687        0.0205         0.062      24
   3  -398.72561   1120.126        0.0038         0.018      22

VASP's OSZICAR for BaSr19, on the final 6×6×1 k-mesh:
       N       E                     dE             d eps       ncg     rms          rms(c)
DAV:   1    -0.518041795490E+03   -0.51804E+03   -0.33289E+02  3448   0.295E+01    0.880E+01
DAV:   2    -0.994421963069E+03   -0.47638E+03   -0.95117E+03  3672   0.442E+01    0.892E+01
DAV:   3    -0.391375918360E+03    0.60305E+03   -0.26323E+03  3560   0.564E+01    0.831E+01
DAV:   4    -0.405997256479E+03   -0.14621E+02   -0.41136E+02  3520   0.287E+01    0.364E+01
DAV:   5    -0.412983792417E+03   -0.69865E+01   -0.10951E+02  3760   0.161E+01    0.449E+01
DAV:   6    -0.398293099904E+03    0.14691E+02   -0.57137E+01  3008   0.101E+01    0.271E+01
DAV:   7    -0.402197845640E+03   -0.39047E+01   -0.12809E+01  3944   0.836E+00    0.236E+01
DAV:   8    -0.399745693823E+03    0.24522E+01   -0.34639E+00  3264   0.323E+00    0.168E+01
DAV:   9    -0.399334520042E+03    0.41117E+00   -0.26849E+00  3664   0.292E+00    0.141E+01
DAV:  10    -0.399441460551E+03   -0.10694E+00   -0.49534E+00  2992   0.276E+00    0.137E+01
DAV:  11    -0.399013012271E+03    0.42845E+00   -0.12570E+00  3032   0.191E+00    0.127E+01
DAV:  12    -0.398923119483E+03    0.89893E-01   -0.49834E-01  3328   0.125E+00    0.106E+01
DAV:  13    -0.399038392285E+03   -0.11527E+00   -0.46525E-01  3312   0.145E+00    0.618E+00
DAV:  14    -0.398801120840E+03    0.23727E+00   -0.39601E-01  3248   0.106E+00    0.774E+00
DAV:  15    -0.398816750065E+03   -0.15629E-01   -0.24769E-02  3384   0.502E-01    0.817E+00
DAV:  16    -0.398822696184E+03   -0.59461E-02   -0.13719E-02  3032   0.220E-01    0.714E+00
DAV:  17    -0.398757966241E+03    0.64730E-01   -0.95785E-02  3184   0.697E-01    0.364E+00
DAV:  18    -0.398740636280E+03    0.17330E-01   -0.32581E-02  4376   0.449E-01    0.298E+00
DAV:  19    -0.398728495570E+03    0.12141E-01   -0.18967E-02  3136   0.214E-01    0.284E+00
DAV:  20    -0.398730091672E+03   -0.15961E-02   -0.23517E-03  3352   0.155E-01    0.261E+00
DAV:  21    -0.398727827627E+03    0.22640E-02   -0.44183E-03  3336   0.109E-01    0.233E+00
DAV:  22    -0.398729047158E+03   -0.12195E-02   -0.16333E-02  3008   0.216E-01    0.141E+00
DAV:  23    -0.398730102585E+03   -0.10554E-02   -0.19743E-03  3960   0.141E-01    0.134E+00
DAV:  24    -0.398730257675E+03   -0.15509E-03   -0.13542E-04  3112   0.368E-02    0.147E+00
DAV:  25    -0.398728088978E+03    0.21687E-02   -0.23126E-03  2816   0.835E-02    0.103E+00
DAV:  26    -0.398727508940E+03    0.58004E-03   -0.11924E-03  3432   0.111E-01    0.382E-01
DAV:  27    -0.398727681860E+03   -0.17292E-03   -0.27104E-04  3848   0.451E-02    0.257E-01
DAV:  28    -0.398727534158E+03    0.14770E-03   -0.79024E-05  2480   0.187E-02    0.222E-01
DAV:  29    -0.398727604299E+03   -0.70141E-04   -0.14518E-05  2000   0.119E-02    0.213E-01
DAV:  30    -0.398727273145E+03    0.33115E-03   -0.41437E-04  2968   0.350E-02    0.921E-02
DAV:  31    -0.398727179088E+03    0.94057E-04   -0.13319E-04  3040   0.248E-02    0.830E-02
DAV:  32    -0.398727154048E+03    0.25040E-04   -0.69083E-05  2824   0.229E-02    0.846E-02
DAV:  33    -0.398727148447E+03    0.56015E-05   -0.93787E-06  2080   0.124E-02
   1 F= -.39872715E+03 E0= -.39864902E+03  d E =-.156259E+00
